# Phonons of DyCl3 in DFT: DyZnBi2Cl11

Calculated with VASP (r²SCAN+rVV10) and phonopy.

## The displacements

| Run | Atom | Displacement (Å) | Energy above the undisplaced cell (meV) | Restoring force over displacement (eV/Å²) | Electronic steps |
| --- | --- | --- | --- | --- | --- |
| 1 | Cl 1 | 0.0096 −0.0100 0.0144 | 1.01 | 4.497 | 9 |
| 2 | Cl 13 | 0.0096 −0.0100 0.0144 | 0.87 | 4.909 | 9 |
| 3 | Cl 13 | 0.0096 −0.0100 −0.0144 | 1.67 | 6.011 | 9 |
| 4 | Dy 37 | 0.0096 −0.0100 0.0144 | 1.67 | 8.331 | 9 |
| 5 | Cl 1 | −0.0096 0.0100 −0.0144 | 0.85 | 4.613 | 9 |
| 6 | Cl 13 | −0.0096 0.0100 −0.0144 | 1.14 | 4.991 | 9 |
| 7 | Cl 13 | −0.0096 0.0100 0.0144 | 0.81 | 6.248 | 9 |
| 8 | Dy 37 | −0.0096 0.0100 −0.0144 | 1.69 | 8.349 | 9 |

## The run that the report quotes

```
DAV:   3    -0.716527670924E+03    0.31688E-02   -0.78445E-02   576   0.693E-01    0.564E-01
DAV:   4    -0.716527698739E+03   -0.27815E-04   -0.11041E-02   616   0.271E-01    0.362E-01
DAV:   5    -0.716527640710E+03    0.58029E-04   -0.17375E-03   592   0.919E-02    0.139E-01
DAV:   6    -0.716527666101E+03   -0.25392E-04   -0.39293E-04   568   0.437E-02    0.943E-02
DAV:   7    -0.716527693264E+03   -0.27163E-04   -0.38104E-05   552   0.177E-02    0.285E-02
DAV:   8    -0.716527685387E+03    0.78773E-05   -0.79369E-06   472   0.802E-03    0.139E-02
DAV:   9    -0.716527686238E+03   -0.85065E-06   -0.88602E-06   512   0.570E-03
   1 F= -.71652769E+03 E0= -.71652769E+03  d E =-.272713E-20
```

```
  FREE ENERGIE OF THE ION-ELECTRON SYSTEM (eV)
  ---------------------------------------------------
  free  energy   TOTEN  =      -716.52768624 eV

  energy  without entropy=     -716.52768624  energy(sigma->0) =     -716.52768624
 POSITION                                       TOTAL-FORCE (eV/Angst)
 -----------------------------------------------------------------------------------
     13.21142     -4.88260      2.11678         0.001044     -0.004512      0.006078
      9.43673     -4.88260      2.11678        -0.005505      0.005097      0.000230
      5.66204     -4.88260      2.11678         0.032160     -0.039573      0.005897
      5.66204     -4.88260     -6.35034        -0.001094      0.008894     -0.000562
     13.21142     -4.88260     -6.35034         0.000050      0.006654     -0.000559
      9.43673     -4.88260     -6.35034         0.001060      0.011604     -0.000066
      9.43673     -6.88618     -2.11678         0.002162     -0.009860     -0.001215
     16.98612     -6.88618     -2.11678         0.000560     -0.008678      0.000900
     13.21142     -6.88618     -2.11678        -0.003114     -0.008924     -0.000910
     13.21142     -6.88618      6.35034         0.001811     -0.004689     -0.000355
      9.43673     -6.88618      6.35034         0.002120     -0.005543     -0.002298
     16.98612     -6.88618      6.35034        -0.004327     -0.004444     -0.002147
     15.09877     -4.14920      4.79747         0.005537     -0.001481      0.026165
     11.32408     -4.14920      4.79747        -0.000039      0.014803      0.021393
      7.54938     -4.14920      4.79747        -0.004675      0.014892      0.016153
      7.54938     -4.14920     -3.66965         0.000852      0.015595      0.019515
     15.09877     -4.14920     -3.66965        -0.000092      0.015565      0.015857
     11.32408     -4.14920     -3.66965        -0.001675      0.014798      0.017507
      7.54938     -7.61958     -4.79747         0.006900     -0.022094     -0.008640
     15.09877     -7.61958     -4.79747        -0.003730     -0.015634     -0.018965
     11.32408     -7.61958     -4.79747         0.014090     -0.007148     -0.002125
     11.32408     -7.61958      3.66965         0.000175     -0.015488     -0.020583
      7.54938     -7.61958      3.66965        -0.000710     -0.014311     -0.021491
     15.09877     -7.61958      3.66965         0.001163     -0.013848     -0.019401
      1.88735     -1.73519      0.56391         0.021196     -0.043376      0.043837
      9.43673     -1.73519      0.56391        -0.003702     -0.016658      0.021021
      5.66204     -1.73519      0.56391        -0.002049     -0.029976      0.039002
     11.32408     -7.61958      0.56391        -0.000533     -0.015486      0.017243
      7.54938     -7.61958      0.56391        -0.000004     -0.014355      0.018206
     15.09877     -7.61958      0.56391         0.001156     -0.014293      0.019196
     20.76081    -10.03359     -0.56391        -0.000075      0.014949     -0.025469
     16.98611    -10.03359     -0.56391         0.000730      0.016320     -0.019929
     13.21142    -10.03359     -0.56391        -0.001559      0.017131     -0.021953
      7.54938     -4.14920     -0.56391         0.000081      0.013183     -0.016080
     15.09877     -4.14920     -0.56391         0.005429      0.017230     -0.016908
     11.32408     -4.14920     -0.56391        -0.004740      0.013110     -0.021297
      3.78432     -3.03384      2.13118        -0.117383      0.078920     -0.098558
     11.32408     -3.02383      2.11678         0.027314      0.013319     -0.013930
      7.54938     -3.02383      2.11678         0.029823      0.015837     -0.014179
     13.21142     -8.90822      2.11678         0.000133     -0.003254      0.000774
      9.43673     -8.90822      2.11678         0.003403     -0.000629      0.005592
     16.98611     -8.90822      2.11678        -0.002844     -0.006182      0.000758
     18.87346     -8.74494     -2.11678        -0.016003      0.009045      0.001736
     15.09877     -8.74494     -2.11678         0.003293     -0.000399      0.002223
     11.32408     -8.74494     -2.11678         0.012155      0.004592      0.017449
      5.66204     -2.86055     -2.11678        -0.011280     -0.002070      0.006392
     13.21142     -2.86055     -2.11678         0.007505      0.002317      0.021899
      9.43673     -2.86055     -2.11678         0.003231     -0.000950      0.002600
 -----------------------------------------------------------------------------------
    total drift:                               -0.000163      0.000059     -0.000158
```

## Frequencies at the wave vectors that the supercell holds, in THz

(0.333, −0.333, 0.000): 1.31 1.94 2.09 2.66 3.14 3.36 3.86 4.06 4.08 4.34 5.32 5.59 5.87 5.99 6.09 6.37 6.41 6.69 6.70 6.88 7.25 7.47 8.09 8.40

(0.000, 0.500, 0.500): 1.44 1.44 1.65 1.65 2.34 2.34 3.91 3.91 4.55 4.55 4.81 4.81 5.53 5.53 6.28 6.28 6.54 6.54 6.65 6.65 7.78 7.78 8.43 8.43

(0.333, 0.167, 0.500): 1.71 1.71 2.17 2.17 3.65 3.65 3.84 3.84 4.27 4.27 5.13 5.13 5.52 5.52 6.25 6.25 6.71 6.71 7.22 7.22 7.78 7.78 7.90 7.90
